# Tests for magnetic moments: RbCu2BO3

The nominal charges in RbCu2BO3 are Rb +1, Cu +1, B +3 and O -2.

Our DFT code, spin-polarised r²SCAN, polymorph S1, seeded moments: parallel (some lines and columns)
Crystal: 28 atoms, lattice volume = 481.313 Å³
Starting moments: Σ|m| = 28 μB on 28 of 28 sites
SCF iter   1: F=-73610.457678 eV  dr2=1.95e1  M=0.000 μB ∫|m|=3.833 μB
SCF iter   2: F=-73619.493801 eV  dr2=7.06e0  M=0.000 μB ∫|m|=2.938 μB
SCF iter  11: F=-73622.192851 eV  dr2=3.59e-4  M=0.000 μB ∫|m|=0.183 μB
SCF iter  21: F=-73622.194014 eV  dr2=3.53e-9  M=0.000 μB ∫|m|=0.000 μB
SCF converged after 21 iterations
Magnetization: 0.0000 μB (136.0000 up, 136.0000 down)
Absolute magnetization: 0.0001 μB (∫|ρ↑−ρ↓|, with the PAW one-centre terms)
E sigma→0 (E₀):  -73622.194014 eV

Our DFT code, spin-polarised r²SCAN, polymorph S1, seeded moments: opposed 1 (some lines and columns)
Crystal: 28 atoms, lattice volume = 481.313 Å³
Starting moments: Σ|m| = 28 μB on 28 of 28 sites
SCF iter   1: F=-73609.996243 eV  dr2=1.91e1  M=0.000 μB ∫|m|=4.721 μB
SCF iter   2: F=-73619.064048 eV  dr2=6.99e0  M=0.000 μB ∫|m|=3.955 μB
SCF iter  12: F=-73622.193958 eV  dr2=2.88e-5  M=0.000 μB ∫|m|=0.027 μB
SCF iter  22: F=-73622.194014 eV  dr2=5.14e-10  M=0.000 μB ∫|m|=0.000 μB
SCF converged after 22 iterations
Magnetization: 0.0000 μB (136.0000 up, 136.0000 down)
Absolute magnetization: 0.0000 μB (∫|ρ↑−ρ↓|, with the PAW one-centre terms)
E sigma→0 (E₀):  -73622.194014 eV

Our DFT code, spin-polarised r²SCAN, polymorph S1, seeded moments: opposed 2 (some lines and columns)
Crystal: 28 atoms, lattice volume = 481.313 Å³
Starting moments: Σ|m| = 28 μB on 28 of 28 sites
SCF iter   1: F=-73610.026938 eV  dr2=1.92e1  M=0.000 μB ∫|m|=4.428 μB
SCF iter   2: F=-73619.129435 eV  dr2=7.00e0  M=0.000 μB ∫|m|=3.671 μB
SCF iter  12: F=-73622.193935 eV  dr2=6.17e-5  M=0.000 μB ∫|m|=0.033 μB
SCF iter  22: F=-73622.194014 eV  dr2=4.91e-10  M=0.000 μB ∫|m|=0.000 μB
SCF converged after 22 iterations
Magnetization: 0.0000 μB (136.0000 up, 136.0000 down)
Absolute magnetization: 0.0000 μB (∫|ρ↑−ρ↓|, with the PAW one-centre terms)
E sigma→0 (E₀):  -73622.194014 eV

Our DFT code, spin-polarised r²SCAN, polymorph S13, seeded moments: parallel (some lines and columns)
Crystal: 28 atoms, lattice volume = 463.657 Å³
Starting moments: Σ|m| = 28 μB on 28 of 28 sites
SCF iter   1: F=-73611.537911 eV  dr2=1.72e1  M=0.000 μB ∫|m|=3.706 μB
SCF iter   2: F=-73620.322983 eV  dr2=5.47e0  M=0.000 μB ∫|m|=2.816 μB
SCF iter  11: F=-73622.255095 eV  dr2=2.05e-4  M=0.000 μB ∫|m|=0.168 μB
SCF iter  21: F=-73622.256114 eV  dr2=1.61e-9  M=0.000 μB ∫|m|=0.000 μB
SCF converged after 21 iterations
Magnetization: 0.0000 μB (136.0000 up, 136.0000 down)
Absolute magnetization: 0.0001 μB (∫|ρ↑−ρ↓|, with the PAW one-centre terms)
E sigma→0 (E₀):  -73622.256114 eV

Our DFT code, spin-polarised r²SCAN, polymorph S13, seeded moments: opposed 1 (some lines and columns)
Crystal: 28 atoms, lattice volume = 463.657 Å³
Starting moments: Σ|m| = 28 μB on 28 of 28 sites
SCF iter   1: F=-73611.032704 eV  dr2=1.70e1  M=0.000 μB ∫|m|=4.522 μB
SCF iter   2: F=-73619.873892 eV  dr2=5.42e0  M=0.000 μB ∫|m|=3.780 μB
SCF iter  12: F=-73622.256058 eV  dr2=5.95e-5  M=0.000 μB ∫|m|=0.024 μB
SCF iter  22: F=-73622.256114 eV  dr2=2.82e-10  M=0.000 μB ∫|m|=0.000 μB
SCF converged after 22 iterations
Magnetization: 0.0000 μB (136.0000 up, 136.0000 down)
Absolute magnetization: 0.0000 μB (∫|ρ↑−ρ↓|, with the PAW one-centre terms)
E sigma→0 (E₀):  -73622.256114 eV

Our DFT code, spin-polarised r²SCAN, polymorph S13, seeded moments: opposed 2 (some lines and columns)
Crystal: 28 atoms, lattice volume = 463.657 Å³
Starting moments: Σ|m| = 28 μB on 28 of 28 sites
SCF iter   1: F=-73611.176447 eV  dr2=1.69e1  M=0.000 μB ∫|m|=4.518 μB
SCF iter   2: F=-73619.943691 eV  dr2=5.41e0  M=0.000 μB ∫|m|=3.739 μB
SCF iter  12: F=-73622.256041 eV  dr2=6.56e-5  M=0.000 μB ∫|m|=0.030 μB
SCF iter  22: F=-73622.256114 eV  dr2=1.92e-10  M=0.000 μB ∫|m|=0.000 μB
SCF converged after 22 iterations
Magnetization: 0.0000 μB (136.0000 up, 136.0000 down)
Absolute magnetization: 0.0000 μB (∫|ρ↑−ρ↓|, with the PAW one-centre terms)
E sigma→0 (E₀):  -73622.256114 eV

Our DFT code, spin-polarised r²SCAN, polymorph S2, seeded moments: parallel (some lines and columns)
Crystal: 28 atoms, lattice volume = 468.990 Å³
Starting moments: Σ|m| = 28 μB on 28 of 28 sites
SCF iter   1: F=-73610.155243 eV  dr2=2.01e1  M=0.000 μB ∫|m|=3.854 μB
SCF iter   2: F=-73619.292735 eV  dr2=7.52e0  M=0.000 μB ∫|m|=2.935 μB
SCF iter  11: F=-73622.199306 eV  dr2=3.85e-4  M=0.000 μB ∫|m|=0.183 μB
SCF iter  21: F=-73622.200472 eV  dr2=4.64e-9  M=0.000 μB ∫|m|=0.000 μB
SCF converged after 21 iterations
Magnetization: 0.0000 μB (136.0000 up, 136.0000 down)
Absolute magnetization: 0.0001 μB (∫|ρ↑−ρ↓|, with the PAW one-centre terms)
E sigma→0 (E₀):  -73622.200472 eV

Our DFT code, spin-polarised r²SCAN, polymorph S2, seeded moments: opposed 1 (some lines and columns)
Crystal: 28 atoms, lattice volume = 468.990 Å³
Starting moments: Σ|m| = 28 μB on 28 of 28 sites
SCF iter   1: F=-73609.695744 eV  dr2=1.97e1  M=0.000 μB ∫|m|=4.851 μB
SCF iter   2: F=-73618.853945 eV  dr2=7.44e0  M=0.000 μB ∫|m|=4.061 μB
SCF iter  12: F=-73622.200386 eV  dr2=8.32e-5  M=0.000 μB ∫|m|=0.034 μB
SCF iter  22: F=-73622.200472 eV  dr2=5.20e-10  M=0.000 μB ∫|m|=0.000 μB
SCF converged after 22 iterations
Magnetization: 0.0000 μB (136.0000 up, 136.0000 down)
Absolute magnetization: 0.0000 μB (∫|ρ↑−ρ↓|, with the PAW one-centre terms)
E sigma→0 (E₀):  -73622.200472 eV

Our DFT code, spin-polarised r²SCAN, polymorph S2, seeded moments: opposed 2 (some lines and columns)
Crystal: 28 atoms, lattice volume = 468.990 Å³
Starting moments: Σ|m| = 28 μB on 28 of 28 sites
SCF iter   1: F=-73609.764297 eV  dr2=1.98e1  M=0.000 μB ∫|m|=4.660 μB
SCF iter   2: F=-73618.946583 eV  dr2=7.44e0  M=0.000 μB ∫|m|=3.842 μB
SCF iter  12: F=-73622.200372 eV  dr2=8.91e-5  M=0.000 μB ∫|m|=0.040 μB
SCF iter  22: F=-73622.200472 eV  dr2=4.64e-10  M=0.000 μB ∫|m|=0.000 μB
SCF converged after 22 iterations
Magnetization: 0.0000 μB (136.0000 up, 136.0000 down)
Absolute magnetization: 0.0000 μB (∫|ρ↑−ρ↓|, with the PAW one-centre terms)
E sigma→0 (E₀):  -73622.200472 eV

Our DFT code, spin-polarised r²SCAN, polymorph S4, seeded moments: parallel (some lines and columns)
Crystal: 14 atoms, lattice volume = 242.064 Å³
Starting moments: Σ|m| = 14 μB on 14 of 14 sites
SCF iter   1: F=-36804.852853 eV  dr2=1.03e1  M=0.000 μB ∫|m|=1.930 μB
SCF iter   2: F=-36809.620664 eV  dr2=3.78e0  M=0.000 μB ∫|m|=1.466 μB
SCF iter  11: F=-36811.065650 eV  dr2=9.14e-5  M=0.000 μB ∫|m|=0.088 μB
SCF iter  20: F=-36811.066170 eV  dr2=9.51e-10  M=0.000 μB ∫|m|=0.000 μB
SCF converged after 20 iterations
Magnetization: 0.0000 μB (68.0000 up, 68.0000 down)
Absolute magnetization: 0.0000 μB (∫|ρ↑−ρ↓|, with the PAW one-centre terms)
E sigma→0 (E₀):  -36811.066170 eV

Our DFT code, spin-polarised r²SCAN, polymorph S4, seeded moments: opposed 1 (some lines and columns)
Crystal: 14 atoms, lattice volume = 242.064 Å³
Starting moments: Σ|m| = 14 μB on 14 of 14 sites
SCF iter   1: F=-36804.654217 eV  dr2=1.01e1  M=0.000 μB ∫|m|=2.247 μB
SCF iter   2: F=-36809.408954 eV  dr2=3.74e0  M=0.000 μB ∫|m|=1.893 μB
SCF iter  12: F=-36811.066150 eV  dr2=1.47e-5  M=0.000 μB ∫|m|=0.010 μB
SCF iter  22: F=-36811.066170 eV  dr2=1.31e-10  M=0.000 μB ∫|m|=0.000 μB
SCF converged after 22 iterations
Magnetization: 0.0000 μB (68.0000 up, 68.0000 down)
Absolute magnetization: 0.0000 μB (∫|ρ↑−ρ↓|, with the PAW one-centre terms)
E sigma→0 (E₀):  -36811.066170 eV

Our DFT code, spin-polarised r²SCAN, polymorph S4, seeded moments: opposed 2 (some lines and columns)
Crystal: 14 atoms, lattice volume = 242.064 Å³
Starting moments: Σ|m| = 14 μB on 14 of 14 sites
SCF iter   1: F=-36804.640631 eV  dr2=1.02e1  M=0.000 μB ∫|m|=2.414 μB
SCF iter   2: F=-36809.430272 eV  dr2=3.74e0  M=0.000 μB ∫|m|=2.007 μB
SCF iter  12: F=-36811.066127 eV  dr2=3.89e-5  M=0.000 μB ∫|m|=0.018 μB
SCF iter  22: F=-36811.066170 eV  dr2=1.97e-10  M=0.000 μB ∫|m|=0.000 μB
SCF converged after 22 iterations
Magnetization: 0.0000 μB (68.0000 up, 68.0000 down)
Absolute magnetization: 0.0000 μB (∫|ρ↑−ρ↓|, with the PAW one-centre terms)
E sigma→0 (E₀):  -36811.066170 eV

Our DFT code, spin-polarised r²SCAN, polymorph S5, seeded moments: parallel (some lines and columns)
Crystal: 14 atoms, lattice volume = 241.572 Å³
Starting moments: Σ|m| = 14 μB on 14 of 14 sites
SCF iter   1: F=-36804.813315 eV  dr2=1.03e1  M=0.000 μB ∫|m|=1.922 μB
SCF iter   2: F=-36809.599183 eV  dr2=3.76e0  M=0.000 μB ∫|m|=1.457 μB
SCF iter  11: F=-36811.036529 eV  dr2=8.29e-5  M=0.000 μB ∫|m|=0.084 μB
SCF iter  20: F=-36811.037007 eV  dr2=4.54e-10  M=0.000 μB ∫|m|=0.000 μB
SCF converged after 20 iterations
Magnetization: 0.0000 μB (68.0000 up, 68.0000 down)
Absolute magnetization: 0.0000 μB (∫|ρ↑−ρ↓|, with the PAW one-centre terms)
E sigma→0 (E₀):  -36811.037007 eV

Our DFT code, spin-polarised r²SCAN, polymorph S5, seeded moments: opposed 1 (some lines and columns)
Crystal: 14 atoms, lattice volume = 241.572 Å³
Starting moments: Σ|m| = 14 μB on 14 of 14 sites
SCF iter   1: F=-36804.594458 eV  dr2=1.01e1  M=0.000 μB ∫|m|=2.359 μB
SCF iter   2: F=-36809.374927 eV  dr2=3.72e0  M=0.000 μB ∫|m|=1.978 μB
SCF iter  12: F=-36811.036968 eV  dr2=4.01e-5  M=0.000 μB ∫|m|=0.015 μB
SCF iter  22: F=-36811.037007 eV  dr2=6.66e-10  M=0.000 μB ∫|m|=0.000 μB
SCF converged after 22 iterations
Magnetization: 0.0000 μB (68.0000 up, 68.0000 down)
Absolute magnetization: 0.0000 μB (∫|ρ↑−ρ↓|, with the PAW one-centre terms)
E sigma→0 (E₀):  -36811.037007 eV

Our DFT code, spin-polarised r²SCAN, polymorph S5, seeded moments: opposed 2 (some lines and columns)
Crystal: 14 atoms, lattice volume = 241.572 Å³
Starting moments: Σ|m| = 14 μB on 14 of 14 sites
SCF iter   1: F=-36804.565972 eV  dr2=1.02e1  M=0.000 μB ∫|m|=2.281 μB
SCF iter   2: F=-36809.413991 eV  dr2=3.72e0  M=0.000 μB ∫|m|=1.886 μB
SCF iter  12: F=-36811.036978 eV  dr2=1.27e-5  M=0.000 μB ∫|m|=0.015 μB
SCF iter  22: F=-36811.037007 eV  dr2=1.55e-10  M=0.000 μB ∫|m|=0.000 μB
SCF converged after 22 iterations
Magnetization: 0.0000 μB (68.0000 up, 68.0000 down)
Absolute magnetization: 0.0000 μB (∫|ρ↑−ρ↓|, with the PAW one-centre terms)
E sigma→0 (E₀):  -36811.037007 eV

Our DFT code, spin-polarised r²SCAN, polymorph S6, seeded moments: parallel (some lines and columns)
Crystal: 21 atoms, lattice volume = 344.348 Å³
Starting moments: Σ|m| = 21 μB on 21 of 21 sites
SCF iter   1: F=-55206.267031 eV  dr2=1.70e1  M=0.000 μB ∫|m|=2.907 μB
SCF iter   2: F=-55213.666536 eV  dr2=6.82e0  M=0.000 μB ∫|m|=2.201 μB
SCF iter  11: F=-55216.598372 eV  dr2=1.60e-4  M=0.000 μB ∫|m|=0.129 μB
SCF iter  21: F=-55216.599125 eV  dr2=5.67e-10  M=0.000 μB ∫|m|=0.000 μB
SCF converged after 21 iterations
Magnetization: 0.0000 μB (102.0000 up, 102.0000 down)
Absolute magnetization: 0.0000 μB (∫|ρ↑−ρ↓|, with the PAW one-centre terms)
E sigma→0 (E₀):  -55216.599125 eV

Our DFT code, spin-polarised r²SCAN, polymorph S6, seeded moments: opposed 1 (some lines and columns)
Crystal: 21 atoms, lattice volume = 344.348 Å³
Starting moments: Σ|m| = 21 μB on 21 of 21 sites
SCF iter   1: F=-55205.945205 eV  dr2=1.67e1  M=0.000 μB ∫|m|=3.563 μB
SCF iter   2: F=-55213.363449 eV  dr2=6.75e0  M=0.000 μB ∫|m|=2.957 μB
SCF iter  12: F=-55216.599039 eV  dr2=5.51e-5  M=0.000 μB ∫|m|=0.031 μB
SCF iter  22: F=-55216.599125 eV  dr2=5.21e-10  M=0.000 μB ∫|m|=0.000 μB
SCF converged after 22 iterations
Magnetization: 0.0000 μB (102.0000 up, 102.0000 down)
Absolute magnetization: 0.0000 μB (∫|ρ↑−ρ↓|, with the PAW one-centre terms)
E sigma→0 (E₀):  -55216.599125 eV

Our DFT code, spin-polarised r²SCAN, polymorph S6, seeded moments: opposed 2 (some lines and columns)
Crystal: 21 atoms, lattice volume = 344.348 Å³
Starting moments: Σ|m| = 21 μB on 21 of 21 sites
SCF iter   1: F=-55206.004224 eV  dr2=1.67e1  M=0.000 μB ∫|m|=3.775 μB
SCF iter   2: F=-55213.401395 eV  dr2=6.74e0  M=0.000 μB ∫|m|=3.109 μB
SCF iter  12: F=-55216.599016 eV  dr2=6.56e-5  M=0.000 μB ∫|m|=0.040 μB
SCF iter  22: F=-55216.599125 eV  dr2=5.09e-10  M=0.000 μB ∫|m|=0.000 μB
SCF converged after 22 iterations
Magnetization: 0.0000 μB (102.0000 up, 102.0000 down)
Absolute magnetization: 0.0000 μB (∫|ρ↑−ρ↓|, with the PAW one-centre terms)
E sigma→0 (E₀):  -55216.599125 eV

Our DFT code, spin-polarised r²SCAN, polymorph S7, seeded moments: parallel (some lines and columns)
Crystal: 42 atoms, lattice volume = 709.192 Å³
Starting moments: Σ|m| = 42 μB on 42 of 42 sites
SCF iter   1: F=-110412.497459 eV  dr2=3.40e1  M=0.000 μB ∫|m|=5.863 μB
SCF iter   2: F=-110427.311935 eV  dr2=1.36e1  M=0.000 μB ∫|m|=4.437 μB
SCF iter  11: F=-110433.131768 eV  dr2=2.64e-4  M=0.000 μB ∫|m|=0.257 μB
SCF iter  20: F=-110433.133256 eV  dr2=5.12e-9  M=0.000 μB ∫|m|=0.000 μB
SCF converged after 20 iterations
Magnetization: 0.0000 μB (204.0000 up, 204.0000 down)
Absolute magnetization: 0.0000 μB (∫|ρ↑−ρ↓|, with the PAW one-centre terms)
E sigma→0 (E₀):  -110433.133256 eV

Our DFT code, spin-polarised r²SCAN, polymorph S7, seeded moments: opposed 1 (some lines and columns)
Crystal: 42 atoms, lattice volume = 709.192 Å³
Starting moments: Σ|m| = 42 μB on 42 of 42 sites
SCF iter   1: F=-110411.809562 eV  dr2=3.35e1  M=0.000 μB ∫|m|=6.884 μB
SCF iter   2: F=-110426.713667 eV  dr2=1.35e1  M=0.000 μB ∫|m|=5.718 μB
SCF iter  12: F=-110433.133069 eV  dr2=1.20e-4  M=0.000 μB ∫|m|=0.065 μB
SCF iter  22: F=-110433.133256 eV  dr2=1.07e-9  M=0.000 μB ∫|m|=0.000 μB
SCF converged after 22 iterations
Magnetization: 0.0000 μB (204.0000 up, 204.0000 down)
Absolute magnetization: 0.0001 μB (∫|ρ↑−ρ↓|, with the PAW one-centre terms)
E sigma→0 (E₀):  -110433.133256 eV

Our DFT code, spin-polarised r²SCAN, polymorph S7, seeded moments: opposed 2 (some lines and columns)
Crystal: 42 atoms, lattice volume = 709.192 Å³
Starting moments: Σ|m| = 42 μB on 42 of 42 sites
SCF iter   1: F=-110411.798069 eV  dr2=3.37e1  M=0.000 μB ∫|m|=6.806 μB
SCF iter   2: F=-110426.810416 eV  dr2=1.35e1  M=0.000 μB ∫|m|=5.565 μB
SCF iter  12: F=-110433.133033 eV  dr2=1.30e-4  M=0.000 μB ∫|m|=0.078 μB
SCF iter  22: F=-110433.133256 eV  dr2=1.16e-9  M=0.000 μB ∫|m|=0.000 μB
SCF converged after 22 iterations
Magnetization: 0.0000 μB (204.0000 up, 204.0000 down)
Absolute magnetization: 0.0000 μB (∫|ρ↑−ρ↓|, with the PAW one-centre terms)
E sigma→0 (E₀):  -110433.133256 eV

Our DFT code, spin-polarised r²SCAN, polymorph S73, seeded moments: parallel (some lines and columns)
Crystal: 14 atoms, lattice volume = 207.230 Å³
Starting moments: Σ|m| = 14 μB on 14 of 14 sites
SCF iter   1: F=-36802.728007 eV  dr2=1.30e1  M=0.161 μB ∫|m|=1.940 μB
SCF iter   2: F=-36807.887355 eV  dr2=5.77e0  M=0.000 μB ∫|m|=1.456 μB
SCF iter  11: F=-36810.816586 eV  dr2=4.72e-5  M=0.000 μB ∫|m|=0.080 μB
SCF iter  20: F=-36810.817031 eV  dr2=6.68e-11  M=0.000 μB ∫|m|=0.000 μB
SCF converged after 20 iterations
Magnetization: 0.0000 μB (68.0000 up, 68.0000 down)
Absolute magnetization: 0.0000 μB (∫|ρ↑−ρ↓|, with the PAW one-centre terms)
E sigma→0 (E₀):  -36810.817031 eV

Our DFT code, spin-polarised r²SCAN, polymorph S73, seeded moments: opposed 1 (some lines and columns)
Crystal: 14 atoms, lattice volume = 207.230 Å³
Starting moments: Σ|m| = 14 μB on 14 of 14 sites
SCF iter   1: F=-36802.800275 eV  dr2=1.27e1  M=0.000 μB ∫|m|=2.419 μB
SCF iter   2: F=-36807.591729 eV  dr2=5.82e0  M=0.000 μB ∫|m|=2.031 μB
SCF iter  12: F=-36810.816998 eV  dr2=3.62e-5  M=0.000 μB ∫|m|=0.014 μB
SCF iter  22: F=-36810.817031 eV  dr2=9.33e-11  M=0.000 μB ∫|m|=0.000 μB
SCF converged after 22 iterations
Magnetization: 0.0000 μB (68.0000 up, 68.0000 down)
Absolute magnetization: 0.0000 μB (∫|ρ↑−ρ↓|, with the PAW one-centre terms)
E sigma→0 (E₀):  -36810.817031 eV

Our DFT code, spin-polarised r²SCAN, polymorph S73, seeded moments: opposed 2 (some lines and columns)
Crystal: 14 atoms, lattice volume = 207.230 Å³
Starting moments: Σ|m| = 14 μB on 14 of 14 sites
SCF iter   1: F=-36802.814942 eV  dr2=1.27e1  M=0.000 μB ∫|m|=2.414 μB
SCF iter   2: F=-36807.655043 eV  dr2=5.79e0  M=0.000 μB ∫|m|=1.980 μB
SCF iter  12: F=-36810.816994 eV  dr2=3.37e-5  M=0.000 μB ∫|m|=0.016 μB
SCF iter  22: F=-36810.817031 eV  dr2=3.67e-11  M=0.000 μB ∫|m|=0.000 μB
SCF converged after 22 iterations
Magnetization: 0.0000 μB (68.0000 up, 68.0000 down)
Absolute magnetization: 0.0000 μB (∫|ρ↑−ρ↓|, with the PAW one-centre terms)
E sigma→0 (E₀):  -36810.817031 eV

Our DFT code, spin-polarised r²SCAN, polymorph S8, seeded moments: parallel (some lines and columns)
Crystal: 56 atoms, lattice volume = 960.821 Å³
Starting moments: Σ|m| = 56 μB on 56 of 56 sites
SCF iter   1: F=-147219.120723 eV  dr2=4.11e1  M=0.000 μB ∫|m|=7.732 μB
SCF iter   2: F=-147238.065689 eV  dr2=1.51e1  M=0.000 μB ∫|m|=5.909 μB
SCF iter  12: F=-147243.882481 eV  dr2=2.07e-4  M=0.000 μB ∫|m|=0.086 μB
SCF iter  22: F=-147243.882674 eV  dr2=1.16e-9  M=0.000 μB ∫|m|=0.000 μB
SCF converged after 22 iterations
Magnetization: 0.0000 μB (272.0000 up, 272.0000 down)
Absolute magnetization: 0.0001 μB (∫|ρ↑−ρ↓|, with the PAW one-centre terms)
E sigma→0 (E₀):  -147243.882674 eV

Our DFT code, spin-polarised r²SCAN, polymorph S8, seeded moments: opposed 1 (some lines and columns)
Crystal: 56 atoms, lattice volume = 960.821 Å³
Starting moments: Σ|m| = 56 μB on 56 of 56 sites
SCF iter   1: F=-147218.267280 eV  dr2=4.05e1  M=0.000 μB ∫|m|=9.655 μB
SCF iter   2: F=-147237.294586 eV  dr2=1.49e1  M=0.000 μB ∫|m|=8.036 μB
SCF iter  12: F=-147243.882486 eV  dr2=1.74e-4  M=0.000 μB ∫|m|=0.076 μB
SCF iter  23: F=-147243.882674 eV  dr2=3.67e-10  M=0.000 μB ∫|m|=0.000 μB
SCF converged after 23 iterations
Magnetization: 0.0000 μB (272.0000 up, 272.0000 down)
Absolute magnetization: 0.0000 μB (∫|ρ↑−ρ↓|, with the PAW one-centre terms)
E sigma→0 (E₀):  -147243.882674 eV

Our DFT code, spin-polarised r²SCAN, polymorph S8, seeded moments: opposed 2 (some lines and columns)
Crystal: 56 atoms, lattice volume = 960.821 Å³
Starting moments: Σ|m| = 56 μB on 56 of 56 sites
SCF iter   1: F=-147218.309673 eV  dr2=4.06e1  M=0.000 μB ∫|m|=9.123 μB
SCF iter   2: F=-147237.392345 eV  dr2=1.49e1  M=0.000 μB ∫|m|=7.503 μB
SCF iter  12: F=-147243.882501 eV  dr2=1.83e-4  M=0.000 μB ∫|m|=0.071 μB
SCF iter  23: F=-147243.882674 eV  dr2=3.76e-10  M=0.000 μB ∫|m|=0.000 μB
SCF converged after 23 iterations
Magnetization: 0.0000 μB (272.0000 up, 272.0000 down)
Absolute magnetization: 0.0000 μB (∫|ρ↑−ρ↓|, with the PAW one-centre terms)
E sigma→0 (E₀):  -147243.882674 eV
